# Excerpts of the magnetic runs: RbVPo3 (part 3 of 3)

These runs are our DFT code's, and start from VASP's structure. Unless another functional is named they are based on r²SCAN, with a Hubbard U where the polymorph has one.

The nominal charges in RbVPo3 are Rb +1, V +5 and Po -2.



The lowest order's own cell after that relaxation, and its moments over 0.3 μB, polymorph S17. Some moments turned over or were lost in that relaxation, so this is no longer the lowest order
a =   4.0513   6.8857   0.0029  (Å; length 7.989)
b = -11.5098   6.7639  -0.1804  (Å; length 13.351)
c =  -0.4562  -4.0454  16.8530  (Å; length 17.338)
element  fractional position   moment (μB)
V        0.2791 0.7571 0.6856  +2.24
V        0.4368 0.7719 0.8624  +2.09
V        0.5979 0.1650 0.1438  -1.70
V        0.6442 0.1996 0.3205  -2.29
V        0.2712 0.7524 0.5052  +2.19
V        0.7685 0.2556 0.6787  -2.21
V        0.8929 0.2800 0.8572  -1.83
V        0.0775 0.6718 0.1459  -1.56
V        0.1488 0.7025 0.3253  +2.26
V        0.7731 0.2429 0.4990  -2.18

Our DFT code, HSE06+D4, polymorph S17: the lowest order once more, with slower mixing, since none of the final hybrid runs ended in it. It is on the structure that r²SCAN+D4 relaxed, at 500 eV and on a 2×1×1 k-mesh
Crystal: 50 atoms, lattice volume = 1854.850 Å³
Magnetization: 0.0000 μB (470.0000 up, 470.0000 down)
Absolute magnetization: 36.0442 μB (∫|ρ↑−ρ↓|, with the PAW one-centre terms)
E sigma→0 (E₀):  -568732.359638 eV
gap on that mesh (eV): 0.000
element  moment in r²SCAN (μB)  in HSE06 (μB)
V        +1.92                  +2.13
V        +1.72                  +1.91
V        -1.42                  -1.73
V        -2.08                  -2.28
V        +2.00                  +2.21
V        -1.92                  -2.13
V        -1.72                  -1.91
V        +1.42                  +1.73
V        +2.08                  +2.28
V        -2.00                  -2.21

Starting structure, polymorph S4, from a relaxation in r²SCAN+rVV10 that didn't meet its tolerances
atoms  volume (Å³ an atom)
25     37.158

The state that goes on, after relaxation of the cell and atoms in r²SCAN+D4, polymorph S4
state    atoms  volume (Å³ an atom)  space group  E (eV)       gap (eV)  moments (μB)
start 1  25     36.891               P1           -284567.831  0.0       V +1.88,+1.60,-0.92,+1.68,-1.75 Po |m| 0.02 to 0.17

The primitive cell to which the supercells and wavevectors below refer, and its spins, polymorph S4
a =   7.8106  -0.0650   0.0105  (Å; length 7.811)
b =  -3.9272   6.9672  -0.0464  (Å; length 7.998)
c =  -0.2916  -3.7621  17.0501  (Å; length 17.463)
element  fractional position   moment (μB)
V        0.6992 0.0200 0.6819  +1.89
V        0.7433 0.1967 0.8582  +1.60
V        0.5410 0.7742 0.1530  -0.92
V        0.6313 0.8892 0.3227  +1.68
V        0.7248 0.0149 0.4928  -1.75



Heisenberg fit, E = −Σ J s·s′ over pairs of unit spins within 7.75 Å, polymorph S4: 25 orders, rms energy 109.889 meV, rms miss of an order that is left out 19.228 meV
pair  distance (Å)  pairs a cell  J (meV)  error (meV)
V–V   2.90–2.91     2             0.910    1.619
V–V   3.08–3.08     1             48.876   3.434
V–V   3.31–3.31     1             13.076   3.462
V–V   5.81–5.81     1             -11.580  4.629
V–V   6.14–6.14     1             24.523   3.284
V–V   6.26–6.26     1             2.456    3.838
V–V   6.46–6.46     1             -0.195   3.624
V–V   6.95–6.95     1             0.698    3.224
V–V   7.00–7.00     1             3.260    2.986




Classical Monte Carlo on the fitted couplings, without anisotropy, polymorph S4. The order parameter m is the root of the spins' share in their strongest wavevector, and the other columns are the largest cell's. χ is from the net moment's mean square with nothing subtracted, so in a cell with a net moment it grows with the cell
T (K)  m, 360 spins  m, 1600 spins  m, 4320 spins  C (k_B a spin)  χ (μB/T a spin)  net moment / saturation  wavevector
5      0.860         0.852          0.846          0.83            0.0291           0.007                    0 0.5 0
8.27   0.719         0.714          0.712          1.08            0.0341           0.010                    0 0.5 0
10.2   0.709         0.647          0.629          1.12            0.037            0.012                    0 0.5 0
13.6   0.526         0.442          0.296          0.96            0.0352           0.013                    0 0.5 0
18     0.369         0.218          0.153          0.95            0.0374           0.016                    0.083 0.5 0
22.3   0.322         0.177          0.120          0.91            0.0398           0.018                    0 0.333 0.167
29.6   0.287         0.155          0.103          0.94            0.0329           0.019                    0.167 0.5 0

Peaks in that Monte Carlo, polymorph S4
spins  peak of m's variance (K)  maximum of smoothed C (K)  its height (k_B a spin)
360    12.64                     8.88                       1.16
1600   12.93                     15.6                       1.13
4320   12.85                     7.71                       1.12
peak of m's variance for 8 sets of couplings drawn from the fit's errors, each cooled through half as many temperatures, 360 spins (K): 49.67, 33.34, 31.63, 10.55, 9.13, 37.59, 36.37, 8.55
their standard deviation (K): 15.61
m at the lowest temperature (2 K), from the smallest cell to the largest: 0.949, 0.938, 0.938
the largest cell's strongest wavevector at the 13 temperatures below the peak: 0 0.5 0 at 13
its highest m there: 0.938

The lowest order after its own relaxation in r²SCAN+D4, polymorph S4. A supercell has its own k-mesh, so this energy doesn't compare with the primitive cell's
state         atoms  volume (Å³ an atom)  space group  E (eV)         gap (eV)  moments (μB)
lowest order  50     37.093               P1           -569136.08247  0.0       V |m| 0.21 to 2.14 Po |m| 0.02 to 0.19
runs in which some moments turned over or changed size, to under a third, and which so ended in another state than they started in: this one


Our DFT code, the lowest of the runs with spin–orbit coupling, polymorph S4. Fully relativistic potentials give this energy a zero of its own
Magnetization: |M| = 1.2713 μB,  M = (+0.8934, -0.7425, +0.5163) μB
E sigma→0 (E₀):  -567221.214082 eV



Our DFT code, HSE06+D4, polymorph S4: the lowest order once more, with slower mixing, since none of the final hybrid runs ended in it. It is on the structure that r²SCAN+D4 relaxed, at 500 eV and on a 2×1×1 k-mesh
Crystal: 50 atoms, lattice volume = 1854.641 Å³
Magnetization: 1.0000 μB (470.5000 up, 469.5000 down)
Absolute magnetization: 33.5042 μB (∫|ρ↑−ρ↓|, with the PAW one-centre terms)
E sigma→0 (E₀):  -568732.590232 eV
gap on that mesh (eV): 0.000
element  moment in r²SCAN (μB)  in HSE06 (μB)
V        +1.93                  +2.11
V        +1.86                  +2.07
V        +0.21                  +0.93
V        +2.14                  +2.29
V        +1.93                  +2.15
V        -1.98                  -2.17
V        -1.76                  -1.92
V        +1.51                  +1.61
V        -2.02                  -2.26
V        -2.01                  -2.21
the r²SCAN+D4 relaxation, whose moments this run starts from, had already left that order, so this isn't a run of the lowest order itself

Starting structure, polymorph S6, as r²SCAN+rVV10 relaxed it
atoms  volume (Å³ an atom)
10     35.786

The state that goes on, after relaxation of the cell and atoms in r²SCAN+D4, polymorph S6
state    atoms  volume (Å³ an atom)  space group  E (eV)         gap (eV)  moments (μB)
start 1  10     36.342               P-1          -113826.59943  0.31      none

The lowest order after its own relaxation in r²SCAN+D4, polymorph S6
state         atoms  volume (Å³ an atom)  space group  E (eV)         gap (eV)  moments (μB)
lowest order  10     36.342               P-1          -113826.59943  0.31      none

Our DFT code, high-frequency dielectric tensor by linear response in HSE06, polymorph S6, and the hybrid's share of exact exchange
 14.092   -2.640   -0.681
 -2.640   14.954    0.401
 -0.681    0.401    7.552
3 / trace = 3 / 36.598 = 0.082
Our DFT code warned that the k-mesh looks too coarse for this response.


Our DFT code, polymorph S6: the final runs once more, on the same structure and k-mesh, started with large moments
method          seeded Σ|m| (μB)  largest site moment (μB)  net moment (μB)  gap (eV)  E (eV)        above the earlier run (meV a cell)
r2SCAN+EpsX+D4  10.0              1.57                      0.25             0.000     -113819.9699  -371
HSE06+D4        10.0              1.79                      0.50             0.000     -113745.8521  -562
a run that keeps moments and lies lower shows that the earlier one without any was an excited state. The structure wasn't relaxed again

Starting structure, polymorph S8, from a relaxation in r²SCAN+rVV10 that didn't meet its tolerances
atoms  volume (Å³ an atom)
50     36.097

The state that goes on, after relaxation of the cell and atoms in r²SCAN+D4, polymorph S8
state    atoms  volume (Å³ an atom)  space group  E (eV)         gap (eV)  moments (μB)
start 1  50     36.529               P1           -569135.77577  0.0       V |m| 0.02 to 2.11 Po |m| 0.00 to 0.18

The primitive cell to which the supercells and wavevectors below refer, and its spins, polymorph S8
a =   7.8827  -0.0104   0.0504  (Å; length 7.883)
b =  -0.0504  13.7143   0.0376  (Å; length 13.714)
c =   0.0926  -4.3634  16.8838  (Å; length 17.439)
element  fractional position   moment (μB)
V        0.0507 0.4197 0.3146  -1.75
V        0.0209 0.3643 0.1395  +1.18
V        0.4944 0.0915 0.8559  -1.21
V        0.5192 0.0377 0.6825  +1.99
V        0.4561 0.9939 0.5027  +1.83
V        0.5578 0.9225 0.3177  -1.75
V        0.5149 0.8809 0.1394  -1.50
V        0.9960 0.5403 0.6790  +2.11
V        0.9675 0.4827 0.4965  +1.94


The order that is called the lowest from here on, polymorph S8
uuudduuddddduudduu in 200/010/001





No Monte Carlo for polymorph S8, as the fit doesn't determine the couplings: it misses an order that is left out by over two fifths of the rms energy
range of the orders' energies, a spin, over k_B (K): 590

The lowest order after its own relaxation in r²SCAN+D4, polymorph S8. A supercell has its own k-mesh, so this energy doesn't compare with the primitive cell's
state         atoms  volume (Å³ an atom)  space group  E (eV)          gap (eV)  moments (μB)
lowest order  100    36.614               P1           -1138272.35927  0.171     V |m| 0.16 to 2.06 Po |m| 0.00 to 0.20


Our DFT code, the lowest of the runs with spin–orbit coupling, polymorph S8. Fully relativistic potentials give this energy a zero of its own
Magnetization: |M| = 0.0000 μB,  M = (+0.0000, +0.0000, -0.0000) μB
E sigma→0 (E₀):  -1134442.291103 eV

Our DFT code, high-frequency dielectric response in HSE06, polymorph S8
The run gave no tensor, so it sets no share of exact exchange, and the final method is HSE06+D4.

The calculations on polymorph S8 stopped here
The hybrid's relaxation didn't end.

Starting structure, polymorph S9, from a relaxation in r²SCAN+rVV10 that didn't meet its tolerances
atoms  volume (Å³ an atom)
20     36.604

The state that goes on, after relaxation of the cell and atoms in r²SCAN+D4, polymorph S9
state    atoms  volume (Å³ an atom)  space group  E (eV)         gap (eV)  moments (μB)
start 1  20     37.586               P1           -227655.14783  0.0       V +2.17,+2.17,+2.22,+2.21 Po |m| 0.04 to 0.14

The primitive cell to which the supercells and wavevectors below refer, and its spins, polymorph S9
a =   7.7848   0.0290  -0.0563  (Å; length 7.785)
b =  -2.9613   9.2722  -0.2432  (Å; length 9.737)
c =  -3.3133  -2.5600  10.4983  (Å; length 11.302)
element  fractional position   moment (μB)
V        0.7825 0.5527 0.9918  +2.17
V        0.2559 0.0790 0.4714  +2.17
V        0.0115 0.8126 0.2303  +2.22
V        0.4797 0.3102 0.7373  +2.21


The order that is called the lowest from here on, polymorph S9
uuuddddu in 100/011/002

Heisenberg fit, E = −Σ J s·s′ over pairs of unit spins within 9.0 Å, polymorph S9: 52 orders, rms energy 86.715 meV, rms miss of an order that is left out 35.684 meV
pair  distance (Å)  pairs a cell  J (meV)         error (meV)
V–V   3.03–3.03     1             -2.539          5.047
V–V   3.09–3.10     2             -1.064          3.243
V–V   3.15–3.15     1             -0.306          4.984
V–V   6.13–6.13     1             22.610          4.456
V–V   6.16–6.17     2             18.211          2.928
V–V   6.22–6.22     1             13.096          4.435
V–V   7.64–7.64     1             not determined
V–V   7.78–7.79     4             1.451           1.030
V–V   8.09–8.09     1             not determined
V–V   8.16–8.16     1             not determined
V–V   8.23–8.23     1             not determined
V–V   8.36–8.36     1             not determined
V–V   8.53–8.55     3             not determined
V–V   8.55–8.55     1             not determined
V–V   8.66–8.66     1             not determined
V–V   8.75–8.75     1             not determined
V–V   8.77–8.77     1             not determined
V–V   8.80–8.80     1             not determined
V–V   8.83–8.83     1             not determined
V–V   8.92–8.92     1             not determined
V–V   9.00–9.00     1             not determined

Our DFT code, HSE06, polymorph S9, the lowest order, run in supercell 100/011/002
Crystal: 40 atoms, lattice volume = 1503.429 Å³
Magnetization: 0.0000 μB (376.0000 up, 376.0000 down)
Absolute magnetization: 21.2918 μB (∫|ρ↑−ρ↓|, with the PAW one-centre terms)
E sigma→0 (E₀):  -454977.727764 eV

Our DFT code, HSE06, polymorph S9, a rival (uuuudddd in 100/011/002), run in supercell 100/011/002
Crystal: 40 atoms, lattice volume = 1503.429 Å³
Magnetization: 0.0000 μB (376.0000 up, 376.0000 down)
Absolute magnetization: 23.1510 μB (∫|ρ↑−ρ↓|, with the PAW one-centre terms)
E sigma→0 (E₀):  -454977.214709 eV

That rival above the lowest order, polymorph S9. It is the closest among the orders that fit one supercell with the lowest, kept their moments before the hybrid and differ from it in the fitted pairs' alignments. The hybrid's difference is rounded to a hundredth of a meV
functional  meV a primitive cell
r²SCAN      33.493
HSE06       256.530
other orders that lie below that rival in r²SCAN and weren't run in HSE06: 2, the nearest within 6.594 meV of the lowest
a hybrid run here has next to no gap, so its net moment needn't follow its count of spins, and the difference can include a change of band filling

No Monte Carlo for polymorph S9, as the fit doesn't determine the couplings: it misses an order that is left out by over two fifths of the rms energy
range of the orders' energies, a spin, over k_B (K): 737

The lowest order after its own relaxation in r²SCAN+D4, polymorph S9. A supercell has its own k-mesh, so this energy doesn't compare with the primitive cell's
state         atoms  volume (Å³ an atom)  space group  E (eV)         gap (eV)  moments (μB)
lowest order  40     37.677               P1           -455310.70208  0.184     V +1.98,+2.00,+1.95,-2.00,-1.98,-2.00,-1.95,+2.00



Our DFT code, the lowest of the runs with spin–orbit coupling, polymorph S9. Fully relativistic potentials give this energy a zero of its own
Magnetization: |M| = 0.0000 μB,  M = (-0.0000, +0.0000, -0.0000) μB
E sigma→0 (E₀):  -453777.845637 eV

Our DFT code, high-frequency dielectric response in HSE06, polymorph S9
The run had next to no gap, or gave an implausible tensor, so it sets no share of exact exchange, and the final method is HSE06+D4.


The lowest order's own cell after that relaxation, and its moments over 0.3 μB, polymorph S9
a =   7.7711  -0.0149  -0.1004  (Å; length 7.772)
b =   1.4036   6.3196   9.6389  (Å; length 11.611)
c =  -0.3453 -12.2055  10.8947  (Å; length 16.364)
element  fractional position   moment (μB)
V        0.9996 0.7741 0.2095  +2.40
V        0.0009 0.2720 0.2102  +2.37
V        0.4714 0.5202 0.7100  +2.38
V        0.9619 0.5232 0.2076  -2.37
V        0.4996 0.2741 0.7096  -2.40
V        0.5009 0.7720 0.7103  -2.37
V        0.9714 0.0202 0.2100  -2.38
V        0.4619 0.0232 0.7076  +2.37
